# A search for the whole electrode reaction for S227: MoXeO3

Its self-consistent runs, the preliminary ones and those for corrections included. Energies and band edges depend on the cutoff and k-points, and different programs and functionals share no zero
| Program | Functional | Cutoff (eV) | Cell | Å³/atom | k-points | Energy (eV) | Pressure (GPa) | Largest force (eV/Å) |
| --- | --- | --- | --- | --- | --- | --- | --- | --- |
| VASP | r2scan+rvv10 (spin) | 500 | Xe4 | 72.610 | 8 | −93.58586 |  | 0.0000 |
| VASP | r2scan+rvv10 | 600 | Xe4 | 57.810 | 4 | −93.69033 | −0.002 | 0.0000 |
| VASP | r2scan+rvv10 | 600 | Xe4 | 57.743 | 8 | −93.69119 | −0.000 | 0.0000 |
| VASP | r2scan+rvv10 | 600 | Xe4 | 57.743 | 16 | −93.69341 | −0.006 | 0.0000 |
| VASP | r2scan+rvv10 (spin) | 500 | Mo8O24 | 13.628 | 8 | −418.47208 |  | 0.2303 |
| VASP | r2scan+rvv10 | 600 | Mo8O24 | 12.760 | 5 | −418.72738 | 0.097 | 0.0213 |
| VASP | r2scan+rvv10 | 600 | Mo8O24 | 12.760 | 20 | −418.75493 | 0.045 | 0.0512 |
| VASP | r2scan+rvv10 (spin) | 500 | Mo4O12 | 12.693 | 10 | −208.95015 |  | 0.0631 |
| VASP | r2scan+rvv10 | 600 | Mo4O12 | 12.359 | 8 | −208.99247 | −0.015 | 0.0135 |
| VASP | r2scan+rvv10 | 600 | Mo4O12 | 12.359 | 32 | −209.00027 | −0.042 | 0.0364 |
| VASP | r2scan+rvv10 (spin) | 500 | Li2O1 | 7.961 | 16 | −19.90133 |  | 0.0000 |
| VASP | r2scan+rvv10 | 600 | Li2O1 | 7.968 | 10 | −19.90801 | 0.002 | 0.0000 |
| VASP | r2scan+rvv10 | 600 | Li2O1 | 7.968 | 35 | −19.90823 | 0.003 | 0.0000 |
| VASP | r2scan+rvv10 (spin) | 500 | Mo1 | 15.892 | 20 | −26.58680 |  | 0.0000 |
| VASP | r2scan+rvv10 | 600 | Mo1 | 15.582 | 56 | −26.61728 | 0.386 | 0.0000 |
| VASP | r2scan+rvv10 (spin) | 500 | Mo1 | 15.582 | 104 | −26.62213 |  | 0.0000 |
| VASP | r2scan+rvv10 | 500 | Mo1 | 15.582 | 104 | −26.62213 |  | 0.0000 |
| VASP | r2scan+rvv10 | 600 | Mo1 | 15.582 | 256 | −26.64450 | −0.410 | 0.0000 |
